# More states and competing phases in DFT: Li2Pb3XeO9

DFT here is VASP in r²SCAN+rVV10.

S170, as DFT relaxed it:
P1; a 6.642, b 10.326, c 11.369, α 98.3, β 100.7, γ 105.1
Li 0.781 0.897 0.126
Li 0.808 0.498 0.687
Li 0.778 0.230 0.126
Li 0.808 0.831 0.687
Li 0.784 0.564 0.127
Li 0.810 0.165 0.686
Pb 0.238 0.078 0.737
Pb 0.757 0.357 0.902
Pb 0.306 0.974 0.058
Pb 0.239 0.411 0.736
Pb 0.756 0.690 0.902
Pb 0.306 0.307 0.058
Pb 0.239 0.744 0.737
Pb 0.754 0.023 0.902
Pb 0.308 0.640 0.058
Xe 0.518 0.387 0.446
Xe 0.518 0.758 0.443
Xe 0.072 0.975 0.359
O 0.951 0.238 0.001
O 0.594 0.479 0.794
O 0.305 0.277 0.872
O 0.910 0.359 0.751
O 0.983 0.287 0.301
O 0.184 0.217 0.621
O 0.648 0.102 0.493
O 0.655 0.034 0.073
O 0.317 0.825 0.162
O 0.953 0.572 0.001
O 0.594 0.812 0.794
O 0.307 0.610 0.872
O 0.909 0.691 0.750
O 0.969 0.592 0.309
O 0.188 0.551 0.621
O 0.986 0.336 0.405
O 0.655 0.368 0.072
O 0.322 0.160 0.162
O 0.952 0.906 0.001
O 0.594 0.146 0.793
O 0.308 0.944 0.872
O 0.909 0.025 0.751
O 0.638 0.085 0.385
O 0.188 0.884 0.622
O 0.958 0.637 0.412
O 0.656 0.700 0.074
O 0.314 0.491 0.163
Li has 3 or 4 O at 1.91–2.18 Å; Pb has 5 or 6 O at 2.07–2.27 Å; O–O contacts of 1.21 Å.

The relaxation of S170 on the coarser k-mesh, printed by the script:
step   energy/eV  volume/Å³  force/(eV/Å)  pressure/GPa  cycles
   1  -793.35924    722.299        0.3372         2.334      23
   2  -793.35813    732.813        0.3376          1.92      15
   3  -793.52574     727.36        0.1402        -0.021      15
   4  -793.49707    722.022        0.2085        -0.212      14
   5  -793.53467    723.114        0.0771        -0.019      13
   6  -793.53682    722.903        0.0727        -0.008      14
   7  -793.54296    724.249        0.0303        -0.002      12

VASP's OSZICAR for S170, on the final 4×3×2 k-mesh:
       N       E                     dE             d eps       ncg     rms          rms(c)
DAV:   1     0.753646301556E+04    0.75365E+04   -0.16332E+05 15456   0.248E+03
DAV:   2     0.149825320897E+04   -0.60382E+04   -0.56052E+04 14416   0.102E+03
DAV:   3    -0.390864397042E+03   -0.18891E+04   -0.17305E+04 15576   0.589E+02
DAV:   4    -0.897011714467E+03   -0.50615E+03   -0.48562E+03 22896   0.351E+02
DAV:   5    -0.935392145261E+03   -0.38380E+02   -0.36703E+02 22760   0.100E+02
DAV:   6    -0.937203040191E+03   -0.18109E+01   -0.17775E+01 23104   0.225E+01    0.385E+01
DAV:   7    -0.802124313016E+03    0.13508E+03   -0.49951E+01 21408   0.647E+01    0.242E+01
DAV:   8    -0.793783754200E+03    0.83406E+01   -0.39136E+01 23208   0.355E+01    0.153E+01
DAV:   9    -0.794170830476E+03   -0.38708E+00   -0.47653E+00 22728   0.970E+00    0.132E+01
DAV:  10    -0.793862997557E+03    0.30783E+00   -0.51113E+00 21768   0.150E+01    0.426E+00
DAV:  11    -0.793641699463E+03    0.22130E+00   -0.85817E-01 21016   0.766E+00    0.219E+00
DAV:  12    -0.793606475409E+03    0.35224E-01   -0.51708E-01 23120   0.360E+00    0.113E+00
DAV:  13    -0.793596124134E+03    0.10351E-01   -0.94203E-02 22144   0.226E+00    0.775E-01
DAV:  14    -0.793582786932E+03    0.13337E-01   -0.36015E-02 21560   0.114E+00    0.623E-01
DAV:  15    -0.793570469786E+03    0.12317E-01   -0.22103E-02 22232   0.106E+00    0.308E-01
DAV:  16    -0.793568622279E+03    0.18475E-02   -0.15073E-02 21864   0.501E-01    0.181E-01
DAV:  17    -0.793567359458E+03    0.12628E-02   -0.19065E-03 21664   0.332E-01    0.938E-02
DAV:  18    -0.793567114137E+03    0.24532E-03   -0.14593E-03 21328   0.190E-01    0.486E-02
DAV:  19    -0.793567102411E+03    0.11725E-04   -0.28492E-04 20512   0.831E-02    0.381E-02
DAV:  20    -0.793567113776E+03   -0.11365E-04   -0.45879E-05 12864   0.528E-02
   1 F= -.79356711E+03 E0= -.79356711E+03  d E =-.232854E-39  mag=     6.0000

S1052, as DFT relaxed it:
P1; a 3.394, b 9.461, c 13.799, α 99.1, β 90.5, γ 90.3
Li 0.338 0.553 0.948
Li 0.327 0.501 0.539
Li 0.257 0.836 0.006
Li 0.313 0.390 0.122
Pb 0.838 0.297 0.879
Pb 0.344 0.986 0.793
Pb 0.833 0.667 0.766
Pb 0.812 0.336 0.310
Pb 0.316 0.011 0.247
Pb 0.819 0.694 0.176
Xe 0.323 0.064 0.538
Xe 0.826 0.711 0.468
O 0.333 0.354 0.977
O 0.835 0.524 0.871
O 0.856 0.064 0.886
O 0.825 0.375 0.573
O 0.333 0.787 0.861
O 0.330 0.593 0.676
O 0.347 0.217 0.777
O 0.834 0.879 0.709
O 0.837 0.342 0.654
O 0.319 0.405 0.403
O 0.814 0.475 0.194
O 0.812 0.100 0.336
O 0.646 0.146 0.060
O 0.326 0.787 0.275
O 0.316 0.671 0.073
O 0.299 0.237 0.216
O 0.833 0.923 0.148
O 0.385 0.060 0.034
Li has 3 or 4 O at 1.91–2.17 Å; Pb has 6 O at 2.12–2.34 Å; O–O contacts of 1.21 Å.

The relaxation of S1052 on the coarser k-mesh, printed by the script:
step   energy/eV  volume/Å³  force/(eV/Å)  pressure/GPa  cycles
   1  -528.21733    429.439         0.455         2.752      23
   2  -528.24994    438.079        0.4875         1.412      18
   3  -528.34127    437.383        0.0712         0.075      14
   4  -528.34436    437.355        0.0632        -0.041      11
   5  -528.34524    437.456        0.0249        -0.051      12

VASP's OSZICAR for S1052, on the final 7×3×2 k-mesh:
       N       E                     dE             d eps       ncg     rms          rms(c)
DAV:   1     0.494241628772E+04    0.49424E+04   -0.11192E+05 17528   0.253E+03
DAV:   2     0.102644415363E+04   -0.39160E+04   -0.35894E+04 15656   0.108E+03
DAV:   3    -0.274707586758E+03   -0.13012E+04   -0.11957E+04 16904   0.574E+02
DAV:   4    -0.601903986882E+03   -0.32720E+03   -0.31359E+03 24320   0.354E+02
DAV:   5    -0.624230264944E+03   -0.22326E+02   -0.21626E+02 24056   0.965E+01
DAV:   6    -0.625162980190E+03   -0.93272E+00   -0.92350E+00 24768   0.202E+01    0.318E+01
DAV:   7    -0.533818309639E+03    0.91345E+02   -0.48485E+01 22552   0.635E+01    0.190E+01
DAV:   8    -0.528499261798E+03    0.53190E+01   -0.24640E+01 24888   0.334E+01    0.120E+01
DAV:   9    -0.528711398129E+03   -0.21214E+00   -0.30153E+00 24008   0.933E+00    0.101E+01
DAV:  10    -0.528438503754E+03    0.27289E+00   -0.29866E+00 21936   0.136E+01    0.236E+00
DAV:  11    -0.528396677251E+03    0.41827E-01   -0.49681E-01 23656   0.590E+00    0.136E+00
DAV:  12    -0.528396530385E+03    0.14687E-03   -0.13329E-01 24360   0.204E+00    0.939E-01
DAV:  13    -0.528399876275E+03   -0.33459E-02   -0.42142E-02 23672   0.175E+00    0.752E-01
DAV:  14    -0.528396405347E+03    0.34709E-02   -0.11796E-02 23568   0.915E-01    0.303E-01
DAV:  15    -0.528395988424E+03    0.41692E-03   -0.81162E-03 23872   0.604E-01    0.163E-01
DAV:  16    -0.528395994255E+03   -0.58306E-05   -0.21265E-03 21720   0.333E-01    0.122E-01
DAV:  17    -0.528395800142E+03    0.19411E-03   -0.48336E-04 22456   0.195E-01    0.633E-02
DAV:  18    -0.528395723076E+03    0.77065E-04   -0.33840E-04 22920   0.157E-01    0.358E-02
DAV:  19    -0.528395737810E+03   -0.14733E-04   -0.15798E-04 21984   0.816E-02    0.275E-02
DAV:  20    -0.528395733249E+03    0.45609E-05   -0.21769E-05 13576   0.570E-02
   1 F= -.52839573E+03 E0= -.52839573E+03  d E =-.135498E-54  mag=     4.0000

S1998, as DFT relaxed it:
P1; a 3.397, b 8.365, c 9.070, α 70.4, β 90.0, γ 78.3
Li 0.754 0.015 0.971
Li 0.906 0.709 0.213
Pb 0.831 0.857 0.594
Pb 0.252 0.015 0.248
Pb 0.408 0.704 0.939
Xe 0.553 0.410 0.445
O 0.847 0.824 0.369
O 0.975 0.570 0.065
O 0.330 0.859 0.094
O 0.243 0.033 0.484
O 0.071 0.367 0.828
O 0.685 0.150 0.123
O 0.419 0.681 0.705
O 0.812 0.895 0.816
O 0.152 0.220 0.825
Li has 4 O at 1.96–2.19 Å; Pb has 6 O at 2.13–2.32 Å; O–O contacts of 1.21 Å.

The relaxation of S1998 on the coarser k-mesh, printed by the script:
step   energy/eV  volume/Å³  force/(eV/Å)  pressure/GPa  cycles
   1   -263.6676    207.969        0.5074         2.695      21
   2  -263.66929    203.814        0.5662         3.482      13
   3  -263.74393    202.317        0.5235         2.365      14
   4  -263.81776    202.732        0.6528         0.545      14
   5  -263.81105    208.417        0.3338         -1.52      16
   6  -263.87189    207.371         0.361        -0.739      14
   7  -263.88727    206.725          0.58         0.217      14
   8  -263.96921    209.152         0.394         0.641      15
   9  -264.02361    213.216        0.6794         0.694      15
  10  -264.07296    217.575        0.3596          0.75      16
  11  -264.11147    222.385        0.3214         0.559      16
  12  -264.14449    227.351        0.4456         0.264      17
  13  -264.15905    232.184        0.7161         0.399      15
  14   -264.1568    237.055        1.0754        -0.346      14
  15  -264.16952    235.569        0.1702        -0.148      13
  16  -264.17029    236.539        0.3642        -0.241      14
  17  -264.17193    236.311        0.1684        -0.085      12
  18   -264.1722    236.642        0.0785        -0.164      11
  19  -264.17226    237.346        0.0884        -0.159      13
  20  -264.17247    237.581        0.0961        -0.141      11
  21  -264.17301    237.445          0.05        -0.151      12
  22  -264.17361    237.239        0.0656        -0.149      11
  23  -264.17397     237.17        0.0852        -0.139      11
  24   -264.1744    236.853        0.0317        -0.087      11
  25  -264.17465    236.773        0.0984        -0.121      11
  26  -264.17492     236.87        0.0333        -0.097      11
  27  -264.17509    237.279        0.0448        -0.133      11
  28  -264.17523    237.609        0.0497        -0.128      11
  29  -264.17575    237.345        0.0194        -0.142      12
  30  -264.17626    236.964        0.0587        -0.132      11
  31  -264.17631    236.905        0.0428         -0.09      11
  32  -264.17623    237.095        0.0113        -0.102      11

VASP's OSZICAR for S1998, on the final 7×4×3 k-mesh:
       N       E                     dE             d eps       ncg     rms          rms(c)
DAV:   1     0.214359446248E+04    0.21436E+04   -0.60050E+04 17480   0.239E+03
DAV:   2     0.361539081784E+03   -0.17821E+04   -0.16321E+04 16390   0.996E+02
DAV:   3    -0.198647047439E+03   -0.56019E+03   -0.52297E+03 17926   0.523E+02
DAV:   4    -0.307919979237E+03   -0.10927E+03   -0.10666E+03 24296   0.299E+02
DAV:   5    -0.312258779237E+03   -0.43388E+01   -0.42990E+01 24440   0.612E+01
DAV:   6    -0.312387242880E+03   -0.12846E+00   -0.12802E+00 24664   0.958E+00    0.214E+01
DAV:   7    -0.267463064384E+03    0.44924E+02   -0.17203E+01 22456   0.613E+01    0.134E+01
DAV:   8    -0.264196887692E+03    0.32662E+01   -0.17191E+01 25264   0.393E+01    0.809E+00
DAV:   9    -0.264411826231E+03   -0.21494E+00   -0.17787E+00 21920   0.929E+00    0.690E+00
DAV:  10    -0.264229876814E+03    0.18195E+00   -0.15456E+00 22208   0.137E+01    0.176E+00
DAV:  11    -0.264174027417E+03    0.55849E-01   -0.23590E-01 24128   0.629E+00    0.812E-01
DAV:  12    -0.264178849390E+03   -0.48220E-02   -0.90700E-02 23864   0.240E+00    0.631E-01
DAV:  13    -0.264181316822E+03   -0.24674E-02   -0.29821E-02 24704   0.199E+00    0.446E-01
DAV:  14    -0.264180934676E+03    0.38215E-03   -0.80174E-03 24432   0.112E+00    0.147E-01
DAV:  15    -0.264181451079E+03   -0.51640E-03   -0.25417E-03 21840   0.373E-01    0.101E-01
DAV:  16    -0.264181537212E+03   -0.86133E-04   -0.59341E-04 24072   0.297E-01    0.914E-02
DAV:  17    -0.264181560435E+03   -0.23224E-04   -0.20333E-04 22056   0.132E-01    0.421E-02
DAV:  18    -0.264181561445E+03   -0.10092E-05   -0.89520E-05 21072   0.757E-02    0.220E-02
DAV:  19    -0.264181585054E+03   -0.23609E-04   -0.47795E-05 21152   0.611E-02    0.142E-02
DAV:  20    -0.264181579206E+03    0.58481E-05   -0.50469E-06 11080   0.286E-02    0.711E-03
DAV:  21    -0.264181575015E+03    0.41907E-05   -0.46038E-06 10736   0.197E-02
   1 F= -.26418158E+03 E0= -.26418158E+03  d E =-.311052E-47  mag=     2.0000

S310, as DFT relaxed it:
P1; a 6.714, b 8.312, c 9.872, α 105.4, β 109.9, γ 90.0
Li 0.520 0.738 0.398
Li 0.443 0.077 0.241
Li 0.023 0.744 0.403
Li 0.948 0.074 0.253
Pb 0.130 0.685 0.117
Pb 0.716 0.581 0.788
Pb 0.799 0.452 0.456
Pb 0.630 0.685 0.117
Pb 0.216 0.577 0.788
Pb 0.299 0.452 0.456
Xe 0.622 0.054 0.604
Xe 0.200 0.055 0.760
O 0.428 0.849 0.213
O 0.233 0.627 0.326
O 0.020 0.742 0.896
O 0.633 0.119 0.098
O 0.606 0.625 0.569
O 0.006 0.292 0.368
O 0.824 0.521 0.005
O 0.913 0.414 0.684
O 0.624 0.247 0.060
O 0.931 0.848 0.219
O 0.736 0.628 0.326
O 0.519 0.742 0.896
O 0.109 0.119 0.098
O 0.106 0.626 0.569
O 0.500 0.297 0.358
O 0.324 0.519 0.005
O 0.415 0.414 0.684
O 0.080 0.247 0.061
Li has 2 or 4 O at 1.81–2.17 Å (uncounted ones from 2.25); Pb has 6 O at 2.12–2.27 Å; O–O contacts of 1.21 Å.

The relaxation of S310 on the coarser k-mesh, printed by the script:
step   energy/eV  volume/Å³  force/(eV/Å)  pressure/GPa  cycles
   1  -528.64524    488.686        0.3494          2.36      21
   2  -528.66864    498.512        0.3424         1.385      15
   3  -528.76063    497.767        0.0499        -0.008      14
   4  -528.76448    497.083        0.0324         -0.03      13

VASP's OSZICAR for S310, on the final 4×3×3 k-mesh:
       N       E                     dE             d eps       ncg     rms          rms(c)
DAV:   1     0.475958413143E+04    0.47596E+04   -0.11266E+05 15160   0.241E+03
DAV:   2     0.957425876026E+03   -0.38022E+04   -0.34993E+04 13488   0.102E+03
DAV:   3    -0.291559137966E+03   -0.12490E+04   -0.11508E+04 14776   0.563E+02
DAV:   4    -0.604382723123E+03   -0.31282E+03   -0.30165E+03 21248   0.344E+02
DAV:   5    -0.623756707177E+03   -0.19374E+02   -0.18870E+02 20816   0.903E+01
DAV:   6    -0.624563907615E+03   -0.80720E+00   -0.80067E+00 21440   0.188E+01    0.315E+01
DAV:   7    -0.534804614285E+03    0.89759E+02   -0.35884E+01 19368   0.631E+01    0.196E+01
DAV:   8    -0.528624394488E+03    0.61802E+01   -0.31135E+01 21688   0.386E+01    0.123E+01
DAV:   9    -0.529110868228E+03   -0.48647E+00   -0.34913E+00 20088   0.953E+00    0.109E+01
DAV:  10    -0.528953331191E+03    0.15754E+00   -0.35206E+00 20168   0.166E+01    0.317E+00
DAV:  11    -0.528791871715E+03    0.16146E+00   -0.51849E-01 20472   0.745E+00    0.155E+00
DAV:  12    -0.528792172447E+03   -0.30073E-03   -0.30990E-01 21080   0.326E+00    0.103E+00
DAV:  13    -0.528791745210E+03    0.42724E-03   -0.57748E-02 20728   0.231E+00    0.578E-01
DAV:  14    -0.528792294445E+03   -0.54923E-03   -0.20114E-02 18848   0.122E+00    0.218E-01
DAV:  15    -0.528792628794E+03   -0.33435E-03   -0.63569E-03 19696   0.518E-01    0.148E-01
DAV:  16    -0.528792720441E+03   -0.91647E-04   -0.18268E-03 20896   0.394E-01    0.149E-01
DAV:  17    -0.528792813757E+03   -0.93316E-04   -0.12449E-03 19576   0.296E-01    0.508E-02
DAV:  18    -0.528792830130E+03   -0.16373E-04   -0.33098E-04 19064   0.166E-01    0.238E-02
DAV:  19    -0.528792827584E+03    0.25453E-05   -0.38935E-05 13280   0.482E-02
   1 F= -.52879283E+03 E0= -.52879283E+03  d E =-.890035E-14  mag=     4.0000

S39, as DFT relaxed it:
P1; a 6.630, b 10.083, c 16.606, α 96.4, β 91.2, γ 90.3
Li 0.203 0.655 0.335
Li 0.706 0.738 0.468
Li 0.408 0.039 0.088
Li 0.707 0.233 0.456
Li 0.206 0.751 0.504
Li 0.944 0.449 0.184
Li 0.949 0.101 0.108
Li 0.212 0.257 0.500
Pb 0.721 0.679 0.267
Pb 0.964 0.956 0.415
Pb 0.184 0.790 0.128
Pb 0.693 0.167 0.245
Pb 0.958 0.444 0.399
Pb 0.724 0.457 0.580
Pb 0.707 0.953 0.590
Pb 0.444 0.953 0.412
Pb 0.687 0.828 0.104
Pb 0.187 0.151 0.258
Pb 0.449 0.446 0.406
Pb 0.407 0.469 0.176
Xe 0.243 0.549 0.912
Xe 0.229 0.649 0.676
Xe 0.719 0.313 0.792
Xe 0.213 0.141 0.677
O 0.683 0.043 0.129
O 0.911 0.802 0.203
O 0.928 0.075 0.315
O 0.702 0.822 0.368
O 0.711 0.557 0.464
O 0.938 0.839 0.518
O 0.724 0.716 0.874
O 0.738 0.747 0.806
O 0.946 0.793 0.037
O 0.696 0.531 0.157
O 0.952 0.256 0.194
O 0.961 0.553 0.297
O 0.693 0.320 0.351
O 0.704 0.059 0.476
O 0.943 0.338 0.504
O 0.688 0.361 0.006
O 0.766 0.463 0.990
O 0.527 0.085 0.956
O 0.178 0.013 0.150
O 0.476 0.768 0.194
O 0.459 0.068 0.305
O 0.198 0.835 0.361
O 0.207 0.575 0.443
O 0.476 0.836 0.515
O 0.128 0.917 0.900
O 0.248 0.910 0.846
O 0.410 0.840 0.041
O 0.159 0.556 0.132
O 0.423 0.263 0.189
O 0.452 0.561 0.300
O 0.206 0.316 0.354
O 0.212 0.077 0.463
O 0.483 0.340 0.509
O 0.121 0.210 0.014
O 0.093 0.219 0.942
O 0.684 0.036 0.932
Li has 3 or 4 O at 1.81–2.07 Å; Pb has 3 to 6 O at 2.03–2.37 Å; O–O contacts of 1.21 Å.

The relaxation of S39 on the coarser k-mesh, printed by the script:
step    energy/eV  volume/Å³  force/(eV/Å)  pressure/GPa  cycles
   1  -1058.02517   1114.457        0.4442         1.769      28
   2  -1058.02092   1130.709        0.4541         1.513      17
   3  -1058.21879   1116.654         0.143         0.033      17
   4  -1058.23891   1116.013        0.0799        -0.142      12
   5  -1058.24586   1112.378        0.0662        -0.041      14
   6  -1058.25276   1106.234        0.0921         0.052      14
   7   -1058.2563   1097.906        0.0663         0.057      14
   8  -1058.26098   1097.841        0.0857        -0.087      12
   9  -1058.26316   1099.554        0.0519        -0.083      12
  10  -1058.26386   1102.978        0.0347        -0.073      14

VASP's OSZICAR for S39, on the final 4×3×2 k-mesh:
       N       E                     dE             d eps       ncg     rms          rms(c)
DAV:   1     0.962749398378E+04    0.96275E+04   -0.22072E+05 21144   0.234E+03
DAV:   2     0.186148269638E+04   -0.77660E+04   -0.72071E+04 19488   0.976E+02
DAV:   3    -0.581023836247E+03   -0.24425E+04   -0.22451E+04 21660   0.571E+02
DAV:   4    -0.120957296605E+04   -0.62855E+03   -0.60805E+03 30612   0.334E+02
DAV:   5    -0.125227684154E+04   -0.42704E+02   -0.41162E+02 31008   0.934E+01
DAV:   6    -0.125417053357E+04   -0.18937E+01   -0.18644E+01 31200   0.202E+01    0.507E+01
DAV:   7    -0.106964697724E+04    0.18452E+03   -0.11054E+02 28740   0.665E+01    0.313E+01
DAV:   8    -0.106178979913E+04    0.78572E+01   -0.34352E+01 31272   0.266E+01    0.226E+01
DAV:   9    -0.105964766530E+04    0.21421E+01   -0.96463E+00 32280   0.155E+01    0.164E+01
DAV:  10    -0.105860451735E+04    0.10431E+01   -0.40674E+00 31836   0.115E+01    0.628E+00
DAV:  11    -0.105856523894E+04    0.39278E-01   -0.14435E+00 29052   0.638E+00    0.223E+00
DAV:  12    -0.105849057092E+04    0.74668E-01   -0.18409E-01 28644   0.252E+00    0.121E+00
DAV:  13    -0.105843302062E+04    0.57550E-01   -0.48383E-02 29760   0.142E+00    0.778E-01
DAV:  14    -0.105836189909E+04    0.71122E-01   -0.50265E-02 29460   0.173E+00    0.402E-01
DAV:  15    -0.105832377146E+04    0.38128E-01   -0.46704E-02 30372   0.144E+00    0.389E-01
DAV:  16    -0.105830648950E+04    0.17282E-01   -0.28960E-02 29628   0.119E+00    0.218E-01
DAV:  17    -0.105830048006E+04    0.60094E-02   -0.15979E-02 29724   0.757E-01    0.154E-01
DAV:  18    -0.105830032668E+04    0.15338E-03   -0.67406E-03 27840   0.321E-01    0.131E-01
DAV:  19    -0.105829957229E+04    0.75439E-03   -0.12153E-03 28392   0.208E-01    0.796E-02
DAV:  20    -0.105829951300E+04    0.59295E-04   -0.85563E-04 27084   0.136E-01    0.404E-02
DAV:  21    -0.105829949309E+04    0.19904E-04   -0.18180E-04 23940   0.837E-02    0.257E-02
DAV:  22    -0.105829950303E+04   -0.99377E-05   -0.11688E-04 21372   0.498E-02
   1 F= -.10582995E+04 E0= -.10582995E+04  d E =-.593508E-51  mag=     9.9999

S57, as DFT relaxed it:
P1; a 6.631, b 10.076, c 16.497, α 86.5, β 84.6, γ 90.0
Li 0.407 0.661 0.489
Li 0.894 0.651 0.524
Li 0.541 0.985 0.905
Li 0.895 0.147 0.537
Li 0.581 0.388 0.811
Li 0.365 0.579 0.660
Li 0.083 0.041 0.891
Li 0.399 0.168 0.493
Pb 0.829 0.609 0.728
Pb 0.623 0.874 0.576
Pb 0.828 0.772 0.892
Pb 0.840 0.099 0.749
Pb 0.625 0.362 0.596
Pb 0.907 0.363 0.413
Pb 0.937 0.856 0.401
Pb 0.141 0.870 0.582
Pb 0.325 0.731 0.868
Pb 0.356 0.080 0.737
Pb 0.136 0.365 0.587
Pb 0.114 0.407 0.820
Xe 0.946 0.679 0.174
Xe 0.474 0.049 0.314
Xe 0.424 0.537 0.314
Xe 0.015 0.223 0.196
O 0.314 0.952 0.846
O 0.617 0.731 0.797
O 0.628 0.995 0.681
O 0.869 0.744 0.625
O 0.890 0.471 0.530
O 0.679 0.749 0.473
O 0.452 0.832 0.137
O 0.364 0.924 0.106
O 0.076 0.742 0.961
O 0.352 0.498 0.863
O 0.571 0.195 0.796
O 0.596 0.482 0.698
O 0.877 0.242 0.643
O 0.902 0.971 0.517
O 0.670 0.247 0.490
O 0.427 0.533 0.047
O 0.415 0.454 0.105
O 0.854 0.987 0.057
O 0.827 0.985 0.866
O 0.052 0.712 0.796
O 0.095 0.998 0.689
O 0.374 0.756 0.632
O 0.392 0.490 0.551
O 0.140 0.744 0.478
O 0.563 0.260 0.979
O 0.454 0.163 0.984
O 0.542 0.790 0.955
O 0.822 0.471 0.841
O 0.098 0.199 0.810
O 0.105 0.487 0.695
O 0.362 0.238 0.640
O 0.388 0.991 0.530
O 0.132 0.252 0.482
O 0.014 0.368 0.998
O 0.899 0.452 0.022
O 0.005 0.040 0.023
Li has 3 or 4 O at 1.81–2.20 Å; Pb has 3 to 6 O at 2.03–2.36 Å; O–O contacts of 1.21 Å.

The relaxation of S57 on the coarser k-mesh, printed by the script:
step    energy/eV  volume/Å³  force/(eV/Å)  pressure/GPa  cycles
   1  -1058.04121    1105.61        0.4415         1.806      24
   2  -1058.03925   1121.209        0.4324         1.556      17
   3  -1058.04121    1105.61        0.4415         1.806      24
   4   -1058.0392   1121.204        0.4321         1.557      17
   5  -1058.23644   1108.252        0.1677         0.331      16
   6  -1058.25578   1105.399         0.093         0.063      15
   7  -1058.26346   1097.018        0.0416        -0.006      14
   8  -1058.26778   1095.292        0.0352        -0.073      11

VASP's OSZICAR for S57, on the final 4×3×2 k-mesh:
       N       E                     dE             d eps       ncg     rms          rms(c)
DAV:   1     0.959627439673E+04    0.95963E+04   -0.22138E+05 21216   0.236E+03
DAV:   2     0.187386084839E+04   -0.77224E+04   -0.71532E+04 19452   0.977E+02
DAV:   3    -0.567440706759E+03   -0.24413E+04   -0.22466E+04 21432   0.571E+02
DAV:   4    -0.120812795306E+04   -0.64069E+03   -0.61887E+03 30696   0.338E+02
DAV:   5    -0.125211209014E+04   -0.43984E+02   -0.42377E+02 30864   0.938E+01
DAV:   6    -0.125403537644E+04   -0.19233E+01   -0.18941E+01 31056   0.203E+01    0.505E+01
DAV:   7    -0.106982358081E+04    0.18421E+03   -0.94588E+01 28872   0.667E+01    0.316E+01
DAV:   8    -0.106150805375E+04    0.83155E+01   -0.33998E+01 30984   0.261E+01    0.229E+01
DAV:   9    -0.105975824895E+04    0.17498E+01   -0.95545E+00 32124   0.154E+01    0.167E+01
DAV:  10    -0.105889960339E+04    0.85865E+00   -0.31508E+00 32316   0.947E+00    0.916E+00
DAV:  11    -0.105859268824E+04    0.30692E+00   -0.14896E+00 28668   0.714E+00    0.214E+00
DAV:  12    -0.105853099353E+04    0.61695E-01   -0.38543E-01 28524   0.317E+00    0.133E+00
DAV:  13    -0.105847889830E+04    0.52095E-01   -0.62406E-02 29568   0.131E+00    0.876E-01
DAV:  14    -0.105839528358E+04    0.83615E-01   -0.40003E-02 30024   0.174E+00    0.584E-01
DAV:  15    -0.105833742186E+04    0.57862E-01   -0.52666E-02 29556   0.172E+00    0.372E-01
DAV:  16    -0.105830923207E+04    0.28190E-01   -0.40671E-02 30156   0.147E+00    0.267E-01
DAV:  17    -0.105830364491E+04    0.55872E-02   -0.28555E-02 28608   0.904E-01    0.173E-01
DAV:  18    -0.105830273671E+04    0.90820E-03   -0.82702E-03 30036   0.450E-01    0.120E-01
DAV:  19    -0.105830263236E+04    0.10435E-03   -0.20600E-03 28128   0.234E-01    0.845E-02
DAV:  20    -0.105830259556E+04    0.36802E-04   -0.72051E-04 27468   0.145E-01    0.470E-02
DAV:  21    -0.105830258994E+04    0.56161E-05   -0.34324E-04 27636   0.845E-02    0.281E-02
DAV:  22    -0.105830260250E+04   -0.12558E-04   -0.83256E-05 19668   0.542E-02
   1 F= -.10583026E+04 E0= -.10583026E+04  d E =-.698221E-50  mag=     9.9991

S21, as DFT relaxed it:
P1; a 6.630, b 10.108, c 16.373, α 95.7, β 93.2, γ 90.2
Li 0.197 0.670 0.341
Li 0.713 0.749 0.477
Li 0.382 0.061 0.092
Li 0.712 0.243 0.461
Li 0.218 0.762 0.514
Li 0.926 0.467 0.189
Li 0.925 0.121 0.110
Li 0.219 0.267 0.503
Pb 0.709 0.695 0.271
Pb 0.966 0.967 0.421
Pb 0.162 0.810 0.132
Pb 0.681 0.185 0.250
Pb 0.957 0.460 0.406
Pb 0.737 0.462 0.589
Pb 0.727 0.963 0.600
Pb 0.446 0.965 0.419
Pb 0.664 0.850 0.106
Pb 0.175 0.167 0.264
Pb 0.450 0.461 0.412
Pb 0.388 0.486 0.180
Xe 0.291 0.546 0.932
Xe 0.248 0.641 0.686
Xe 0.763 0.329 0.809
Xe 0.244 0.176 0.686
O 0.661 0.064 0.132
O 0.893 0.820 0.207
O 0.920 0.091 0.321
O 0.699 0.834 0.375
O 0.715 0.569 0.473
O 0.950 0.849 0.526
O 0.757 0.705 0.867
O 0.740 0.720 0.794
O 0.919 0.814 0.039
O 0.674 0.547 0.160
O 0.936 0.274 0.198
O 0.952 0.570 0.303
O 0.689 0.337 0.356
O 0.712 0.069 0.483
O 0.951 0.348 0.511
O 0.702 0.313 0.027
O 0.828 0.397 0.018
O 0.565 0.047 0.918
O 0.157 0.032 0.155
O 0.461 0.786 0.198
O 0.453 0.085 0.311
O 0.197 0.850 0.365
O 0.211 0.589 0.450
O 0.488 0.848 0.525
O 0.108 0.932 0.821
O 0.139 0.897 0.890
O 0.380 0.865 0.044
O 0.136 0.578 0.138
O 0.403 0.281 0.193
O 0.443 0.577 0.306
O 0.201 0.330 0.361
O 0.216 0.087 0.470
O 0.491 0.348 0.516
O 0.186 0.194 0.009
O 0.169 0.196 0.935
O 0.740 0.026 0.936
Li has 3 or 4 O at 1.82–2.06 Å; Pb has 3 to 6 O at 2.03–2.37 Å; O–O contacts of 1.21 Å.

The relaxation of S21 on the coarser k-mesh, printed by the script:
step    energy/eV  volume/Å³  force/(eV/Å)  pressure/GPa  cycles
   1  -1058.05574   1101.397        0.4416         1.792      29
   2  -1058.04983   1117.502        0.4285         1.525      16
   3  -1058.24768   1098.657        0.1663         0.659      15
   4    -1058.275   1094.306        0.1023        -0.004      15
   5  -1058.28581   1086.664        0.0628        -0.117      15
   6  -1058.29065   1085.669        0.0768        -0.063      12
   7   -1058.2949   1087.361        0.0527         0.022      12
   8  -1058.29652   1089.002        0.0448        -0.008      12
   9  -1058.29789   1090.027         0.031        -0.067      12

VASP's OSZICAR for S21, on the final 4×3×2 k-mesh:
       N       E                     dE             d eps       ncg     rms          rms(c)
DAV:   1     0.963275801025E+04    0.96328E+04   -0.22129E+05 21132   0.236E+03
DAV:   2     0.187124688759E+04   -0.77615E+04   -0.71958E+04 19440   0.978E+02
DAV:   3    -0.576571488139E+03   -0.24478E+04   -0.22523E+04 21612   0.572E+02
DAV:   4    -0.120883127842E+04   -0.63226E+03   -0.61101E+03 30636   0.336E+02
DAV:   5    -0.125227835374E+04   -0.43447E+02   -0.41790E+02 30984   0.936E+01
DAV:   6    -0.125425111928E+04   -0.19728E+01   -0.19405E+01 31272   0.203E+01    0.497E+01
DAV:   7    -0.107006866149E+04    0.18418E+03   -0.97102E+01 28716   0.659E+01    0.311E+01
DAV:   8    -0.106118699029E+04    0.88817E+01   -0.35896E+01 31212   0.269E+01    0.228E+01
DAV:   9    -0.105993365109E+04    0.12533E+01   -0.83758E+00 31944   0.140E+01    0.174E+01
DAV:  10    -0.105900640746E+04    0.92724E+00   -0.28068E+00 31368   0.874E+00    0.102E+01
DAV:  11    -0.105858200086E+04    0.42441E+00   -0.17889E+00 28116   0.744E+00    0.242E+00
DAV:  12    -0.105854424427E+04    0.37757E-01   -0.55428E-01 28356   0.394E+00    0.131E+00
DAV:  13    -0.105850741812E+04    0.36826E-01   -0.57486E-02 28512   0.124E+00    0.958E-01
DAV:  14    -0.105841788082E+04    0.89537E-01   -0.50445E-02 29544   0.211E+00    0.528E-01
DAV:  15    -0.105836963296E+04    0.48248E-01   -0.56185E-02 29736   0.157E+00    0.386E-01
DAV:  16    -0.105834188990E+04    0.27743E-01   -0.35020E-02 30132   0.138E+00    0.279E-01
DAV:  17    -0.105833577444E+04    0.61155E-02   -0.25003E-02 29124   0.791E-01    0.176E-01
DAV:  18    -0.105833319146E+04    0.25830E-02   -0.63544E-03 30636   0.585E-01    0.115E-01
DAV:  19    -0.105833341907E+04   -0.22761E-03   -0.38211E-03 28200   0.266E-01    0.859E-02
DAV:  20    -0.105833335527E+04    0.63796E-04   -0.55987E-04 27228   0.115E-01    0.548E-02
DAV:  21    -0.105833335453E+04    0.73938E-06   -0.33926E-04 25476   0.969E-02    0.269E-02
DAV:  22    -0.105833335068E+04    0.38534E-05   -0.10463E-04 21120   0.600E-02
   1 F= -.10583334E+04 E0= -.10583334E+04  d E =-.261645E-21  mag=     9.9988

Li4Pb3O8, as DFT relaxed it:
P1; a 6.073, b 6.169, c 9.779, α 82.6, β 83.0, γ 73.4
Li 0.837 0.263 0.284
Li 0.431 0.038 0.465
Li 0.358 0.940 0.083
Li 0.970 0.140 0.035
Li 0.035 0.763 0.903
Li 0.005 0.432 0.455
Li 0.235 0.868 0.317
Li 0.662 0.126 0.884
Pb 0.220 0.258 0.763
Pb 0.505 0.523 0.519
Pb 0.358 0.393 0.139
Pb 0.610 0.639 0.875
Pb 0.773 0.786 0.227
Pb 0.891 0.918 0.614
O 0.684 0.334 0.015
O 0.493 0.451 0.740
O 0.551 0.962 0.741
O 0.725 0.834 0.010
O 0.517 0.570 0.285
O 0.447 0.059 0.256
O 0.287 0.707 0.004
O 0.248 0.221 0.978
O 0.230 0.834 0.510
O 0.994 0.989 0.212
O 0.033 0.466 0.256
O 0.271 0.312 0.543
O 0.985 0.055 0.789
O 0.955 0.595 0.763
O 0.796 0.233 0.485
O 0.745 0.743 0.472
Li has 3 to 5 O at 1.82–2.35 Å (uncounted ones from 2.30); Pb has 6 O at 2.06–2.37 Å.

The relaxation of Li4Pb3O8 on the coarser k-mesh, printed by the script:
step   energy/eV  volume/Å³  force/(eV/Å)  pressure/GPa  cycles
   1  -503.33989    339.024        0.3881         3.784       9
   2  -503.45987    346.046        0.0398         0.181      12
   3  -503.46088    346.797        0.0382         0.044      11

VASP's OSZICAR for Li4Pb3O8, on the final 4×4×3 k-mesh:
       N       E                     dE             d eps       ncg     rms          rms(c)
DAV:   1    -0.503524258236E+03   -0.50352E+03   -0.39822E+00 10208   0.194E+01    0.297E+00
DAV:   2    -0.503523209177E+03    0.10491E-02   -0.52545E-01 12984   0.707E+00    0.194E+00
DAV:   3    -0.503526507264E+03   -0.32981E-02   -0.67898E-02 12288   0.216E+00    0.627E-01
DAV:   4    -0.503527285328E+03   -0.77806E-03   -0.96390E-03 12280   0.109E+00    0.161E-01
DAV:   5    -0.503527387500E+03   -0.10217E-03   -0.15822E-03 12688   0.408E-01    0.564E-02
DAV:   6    -0.503527384084E+03    0.34163E-05   -0.19334E-04 12096   0.133E-01    0.270E-02
DAV:   7    -0.503527359917E+03    0.24167E-04   -0.42015E-05  8672   0.625E-02    0.731E-03
DAV:   8    -0.503527356571E+03    0.33460E-05   -0.94026E-06  5616   0.379E-02
   1 F= -.50352736E+03 E0= -.50352736E+03  d E =-.623420E-48

Li4PbO4, as DFT relaxed it:
Cmcm; a 8.318, b 7.133, c 6.540, α 90.0, β 90.0, γ 90.0
Li 8e 0.153 0.000 0.500
Li 8g 0.647 0.243 0.250
Pb 4c 0.500 0.141 0.750
O 8g 0.726 0.985 0.250
O 8f 0.500 0.292 0.022
Li has 4 O at 1.92–2.02 Å; Pb has 4 O at 2.08 Å.

The relaxation of Li4PbO4 on the coarser k-mesh, printed by the script:
step   energy/eV  volume/Å³  force/(eV/Å)  pressure/GPa  cycles
   1  -221.56695    195.721        0.0617         -0.63      10
   2  -221.56508    191.829        0.0565         0.894       9
   3  -221.57263    194.008        0.0091        -0.085      12

VASP's OSZICAR for Li4PbO4, on the final 4×4×4 k-mesh:
       N       E                     dE             d eps       ncg     rms          rms(c)
DAV:   1    -0.221592546106E+03   -0.22159E+03   -0.24754E+00  4232   0.174E+01    0.263E+00
DAV:   2    -0.221574181117E+03    0.18365E-01   -0.24154E-01  5688   0.563E+00    0.161E+00
DAV:   3    -0.221573420697E+03    0.76042E-03   -0.29413E-02  5276   0.157E+00    0.725E-01
DAV:   4    -0.221574534493E+03   -0.11138E-02   -0.68924E-03  5424   0.628E-01    0.174E-01
DAV:   5    -0.221574550400E+03   -0.15907E-04   -0.75203E-04  5288   0.226E-01    0.668E-02
DAV:   6    -0.221574537709E+03    0.12691E-04   -0.16997E-04  5320   0.166E-01    0.188E-02
DAV:   7    -0.221574523049E+03    0.14660E-04   -0.39279E-05  4432   0.635E-02    0.588E-03
DAV:   8    -0.221574519711E+03    0.33381E-05   -0.42787E-06  2376   0.181E-02
   1 F= -.22157452E+03 E0= -.22157452E+03  d E =-.229223E-82

Li6Pb2O7, as DFT relaxed it:
P-1; a 5.492, b 5.501, c 6.125, α 67.4, β 85.6, γ 80.6
Li 2i 0.874 0.740 0.833
Li 2i 0.529 0.234 0.421
Li 2i 0.125 0.364 0.681
Pb 2i 0.646 0.254 0.928
O 2i 0.786 0.548 0.640
O 2i 0.724 0.470 0.146
O 2i 0.536 0.006 0.756
O 1a 0.000 0.000 0.000
Li has 3 to 5 O at 1.88–2.31 Å (uncounted ones from 2.35); Pb has 6 O at 2.08–2.29 Å.

The relaxation of Li6Pb2O7 on the coarser k-mesh, printed by the script:
step   energy/eV  volume/Å³  force/(eV/Å)  pressure/GPa  cycles
   1  -201.17671    168.993        0.0804         -0.57      10
   2   -201.1658    165.629        0.0814         0.834      12
   3  -201.20668    168.981        0.0457        -0.422      12
   4  -201.20834    168.413        0.0959         0.099      10
   5   -201.2133    168.308        0.0339        -0.042      12
   6  -201.21382    168.608        0.0259        -0.217      12
   7    -201.214    168.512        0.0118        -0.121      12

VASP's OSZICAR for Li6Pb2O7, on the final 5×4×4 k-mesh:
       N       E                     dE             d eps       ncg     rms          rms(c)
DAV:   1    -0.201215526740E+03   -0.20122E+03   -0.24952E+00  8052   0.180E+01    0.224E+00
DAV:   2    -0.201210752642E+03    0.47741E-02   -0.14301E-01 10056   0.353E+00    0.138E+00
DAV:   3    -0.201212912860E+03   -0.21602E-02   -0.21073E-02  9400   0.141E+00    0.422E-01
DAV:   4    -0.201214438045E+03   -0.15252E-02   -0.29356E-03  9968   0.482E-01    0.121E-01
DAV:   5    -0.201214614326E+03   -0.17628E-03   -0.21938E-04  9544   0.193E-01    0.387E-02
DAV:   6    -0.201214652671E+03   -0.38344E-04   -0.77742E-05  8312   0.662E-02    0.942E-03
DAV:   7    -0.201214646649E+03    0.60221E-05   -0.89458E-06  5488   0.325E-02    0.509E-03
DAV:   8    -0.201214642087E+03    0.45614E-05   -0.22838E-06  4368   0.193E-02    0.148E-03
DAV:   9    -0.201214643535E+03   -0.14476E-05   -0.10992E-06  4224   0.141E-02
   1 F= -.20121464E+03 E0= -.20121464E+03  d E =-.981939-134

Li6Pb4O11, as DFT relaxed it:
P1; a 5.401, b 5.500, c 10.063, α 76.8, β 79.5, γ 75.2
Li 0.952 0.305 0.267
Li 0.462 0.609 0.883
Li 0.619 0.976 0.528
Li 0.474 0.284 0.164
Li 0.963 0.493 0.968
Li 0.037 0.747 0.690
Pb 0.739 0.073 0.911
Pb 0.305 0.654 0.393
Pb 0.216 0.918 0.083
Pb 0.732 0.417 0.603
O 0.185 0.554 0.226
O 0.600 0.733 0.015
O 0.637 0.332 0.416
O 0.726 0.037 0.696
O 0.107 0.814 0.904
O 0.283 0.021 0.274
O 0.393 0.717 0.584
O 0.852 0.179 0.094
O 0.360 0.273 0.977
O 0.815 0.450 0.797
O 0.933 0.698 0.507
Li has 4 or 5 O at 1.95–2.37 Å; Pb has 5 or 6 O at 2.07–2.28 Å.

The relaxation of Li6Pb4O11 on the coarser k-mesh, printed by the script:
step   energy/eV  volume/Å³  force/(eV/Å)  pressure/GPa  cycles
   1  -340.50493    283.842        0.1215         -0.87      10
   2  -340.52488    278.202        0.1137         0.056      10
   3  -340.55313    278.209        0.0799         -0.04      13
   4  -340.55494    278.921         0.031        -0.047      13

VASP's OSZICAR for Li6Pb4O11, on the final 5×5×3 k-mesh:
       N       E                     dE             d eps       ncg     rms          rms(c)
DAV:   1    -0.340543072998E+03   -0.34054E+03   -0.35862E+00 11184   0.220E+01    0.236E+00
DAV:   2    -0.340554032730E+03   -0.10960E-01   -0.40857E-01 13400   0.729E+00    0.155E+00
DAV:   3    -0.340555366253E+03   -0.13335E-02   -0.35520E-02 13392   0.247E+00    0.686E-01
DAV:   4    -0.340558223616E+03   -0.28574E-02   -0.14062E-02 13552   0.132E+00    0.152E-01
DAV:   5    -0.340558407933E+03   -0.18432E-03   -0.35264E-03 12784   0.726E-01    0.915E-02
DAV:   6    -0.340558503652E+03   -0.95719E-04   -0.44762E-04 13280   0.191E-01    0.394E-02
DAV:   7    -0.340558543616E+03   -0.39963E-04   -0.47359E-05 10440   0.854E-02    0.187E-02
DAV:   8    -0.340558553901E+03   -0.10285E-04   -0.27706E-05  8488   0.435E-02    0.942E-03
DAV:   9    -0.340558556756E+03   -0.28550E-05   -0.54342E-06  5256   0.339E-02
   1 F= -.34055856E+03 E0= -.34055856E+03  d E =-.537316E-17

LiPb3O6, as DFT relaxed it:
R3; a 5.635, b 5.635, c 14.945, α 90.0, β 90.0, γ 120.0
Li 3a 0.667 0.333 0.198
Pb 3a 0.333 0.667 0.021
Pb 3a 0.333 0.667 0.309
Pb 3a 0.000 0.000 0.140
O 9b 0.295 0.999 0.252
O 9b 0.379 0.346 0.081
Li has 6 O at 2.15–2.41 Å; Pb has 6 O at 2.15–2.36 Å.

The relaxation of LiPb3O6 on the coarser k-mesh, printed by the script:
step   energy/eV  volume/Å³  force/(eV/Å)  pressure/GPa  cycles
   1  -217.14167    138.606        0.1405        -1.136       9
   2  -217.14489    135.849        0.1492         0.502      11
   3  -217.15335    136.982        0.0146         0.031      11

VASP's OSZICAR for LiPb3O6, on the final 8×7×7 k-mesh:
       N       E                     dE             d eps       ncg     rms          rms(c)
DAV:   1    -0.217154461486E+03   -0.21715E+03   -0.22948E+00 31688   0.218E+01    0.152E+00
DAV:   2    -0.217150500568E+03    0.39609E-02   -0.19278E-01 43848   0.740E+00    0.951E-01
DAV:   3    -0.217152843158E+03   -0.23426E-02   -0.19899E-02 38572   0.181E+00    0.511E-01
DAV:   4    -0.217153727831E+03   -0.88467E-03   -0.29211E-03 38200   0.600E-01    0.159E-01
DAV:   5    -0.217153815834E+03   -0.88004E-04   -0.35076E-04 40720   0.304E-01    0.519E-02
DAV:   6    -0.217153826422E+03   -0.10588E-04   -0.82075E-05 40840   0.107E-01    0.179E-02
DAV:   7    -0.217153826900E+03   -0.47776E-06   -0.23602E-06 18824   0.356E-02
   1 F= -.21715383E+03 E0= -.21714862E+03  d E =-.104039E-01

LiPb2O4, as DFT relaxed it:
Pmc21; a 6.624, b 5.301, c 11.053, α 90.0, β 90.0, γ 90.0
Li 2b 0.500 0.192 0.398
Li 2a 0.000 0.329 0.595
Pb 4c 0.752 0.763 0.499
Pb 2b 0.500 0.718 0.215
Pb 2a 0.000 0.766 0.776
O 2b 0.500 0.538 0.431
O 2a 0.000 0.975 0.589
O 2b 0.500 0.002 0.052
O 2a 0.000 0.489 0.931
O 4c 0.752 0.013 0.343
O 4c 0.217 0.545 0.665
Li has 4 O at 1.87–2.06 Å; Pb has 6 O at 2.15–2.69 Å.

The relaxation of LiPb2O4 on the coarser k-mesh, printed by the script:
step   energy/eV  volume/Å³  force/(eV/Å)  pressure/GPa  cycles
   1  -590.05533    378.804         0.319         3.473       9
   2  -590.17614    387.877        0.0243         0.157      15
   3   -590.1769    388.162        0.0175         0.009      11

VASP's OSZICAR for LiPb2O4, on the final 5×4×2 k-mesh:
       N       E                     dE             d eps       ncg     rms          rms(c)
DAV:   1    -0.590274323378E+03   -0.59027E+03   -0.39804E+00  7328   0.183E+01    0.262E+00
DAV:   2    -0.590239651289E+03    0.34672E-01   -0.48484E-01  9808   0.563E+00    0.153E+00
DAV:   3    -0.590243421433E+03   -0.37701E-02   -0.72292E-02  9352   0.213E+00    0.649E-01
DAV:   4    -0.590244249010E+03   -0.82758E-03   -0.89620E-03  8344   0.118E+00    0.226E-01
DAV:   5    -0.590244700048E+03   -0.45104E-03   -0.19147E-03  9888   0.347E-01    0.577E-02
DAV:   6    -0.590244701863E+03   -0.18147E-05   -0.28296E-04  9528   0.156E-01    0.234E-02
DAV:   7    -0.590244695891E+03    0.59721E-05   -0.63694E-05  7128   0.637E-02
   1 F= -.59024470E+03 E0= -.59024470E+03  d E =-.354937E-38

LiO, as DFT relaxed it:
P63/mmc; a 3.106, b 3.106, c 7.560, α 90.0, β 90.0, γ 120.0
Li 2a 0.000 0.000 0.000
Li 2c 0.333 0.667 0.250
O 4f 0.333 0.667 0.649
Li has 6 O at 1.95–2.12 Å; O–O contacts of 1.53 Å.

The relaxation of LiO on the coarser k-mesh, printed by the script:
step  energy/eV  volume/Å³  force/(eV/Å)  pressure/GPa  cycles
   1  -51.87041     63.012        0.0748         0.345       9
   2  -51.87089     63.151             0        -0.004      13

VASP's OSZICAR for LiO, on the final 9×9×3 k-mesh:
       N       E                     dE             d eps       ncg     rms          rms(c)
DAV:   1    -0.518682803474E+02   -0.51868E+02   -0.97708E-01  1552   0.146E+01    0.174E+00
DAV:   2    -0.518703921116E+02   -0.21118E-02   -0.33745E-02  2096   0.178E+00    0.108E+00
DAV:   3    -0.518713940553E+02   -0.10019E-02   -0.35737E-03  2232   0.603E-01    0.160E-01
DAV:   4    -0.518710435502E+02    0.35051E-03   -0.30301E-04  2296   0.223E-01    0.760E-02
DAV:   5    -0.518710080283E+02    0.35522E-04   -0.73289E-05  2280   0.104E-01    0.220E-02
DAV:   6    -0.518709866292E+02    0.21399E-04   -0.63464E-06  1824   0.323E-02    0.347E-03
DAV:   7    -0.518709899100E+02   -0.32808E-05   -0.12417E-06  1288   0.117E-02    0.155E-03
DAV:   8    -0.518709914805E+02   -0.15705E-05   -0.58996E-07  1304   0.940E-03
   1 F= -.51870991E+02 E0= -.51870991E+02  d E =-.518316E-22
